# A search for the full decomposition for F1-1: Rb2Sr2AsN

Its self-consistent runs, the preliminary ones and those for corrections included. Energies and band edges depend on the cutoff and k-points, and different programs and functionals share no zero
| Program | Functional | Cutoff (eV) | Cell | Å³/atom | k-points | Energy (eV) | Pressure (GPa) | Largest force (eV/Å) |
| --- | --- | --- | --- | --- | --- | --- | --- | --- |
| VASP | r2scan+rvv10 (spin) | 500 | Sr1N2 | 15.262 | 18 | −39.55209 |  | 0.2235 |
| VASP | r2scan+rvv10 (spin) | 600 | Sr1N2 | 14.934 | 27 | −39.58406 | 0.056 | 0.0130 |
| VASP | r2scan+rvv10 | 500 | Sr1N2 | 14.934 | 66 | −39.58064 |  | 0.0143 |
| VASP | r2scan+rvv10 (spin) | 500 | Sr1N2 | 14.934 | 66 | −39.58064 |  | 0.0153 |
| VASP | r2scan+rvv10 (spin) | 500 | Sr1N2 | 14.934 | 66 | −39.58064 |  | 0.0146 |
| VASP | r2scan+rvv10 (spin) | 600 | Sr1N2 | 14.934 | 219 | −39.58200 | −0.120 | 0.0452 |
| VASP | r2scan+rvv10 (spin) | 600 | Sr1N2 | 14.934 | 219 | −39.58205 | −0.131 | 0.0435 |
| VASP | r2scan+rvv10 (spin) | 500 | Sr12As4N4 | 26.382 | 6 | −350.45372 |  | 0.0481 |
| VASP | r2scan+rvv10 | 600 | Sr12As4N4 | 26.043 | 5 | −350.45092 | −0.015 | 0.0013 |
| VASP | r2scan+rvv10 | 600 | Sr12As4N4 | 26.043 | 12 | −350.49207 | 0.016 | 0.0058 |
| VASP | r2scan+rvv10 (spin) | 500 | As4Rb4Sr4 | 35.744 | 6 | −210.81154 |  | 0.0309 |
| VASP | r2scan+rvv10 | 600 | As4Rb4Sr4 | 35.144 | 6 | −210.82237 | 0.008 | 0.0054 |
| VASP | r2scan+rvv10 | 600 | As4Rb4Sr4 | 35.144 | 16 | −210.83335 | 0.023 | 0.0097 |
| VASP | r2scan+rvv10 (spin) | 500 | Sr2N4 | 15.382 | 20 | −79.20417 |  | 0.1830 |
| VASP | r2scan+rvv10 | 600 | Sr2N4 | 15.012 | 30 | −79.19441 | −0.028 | 0.0132 |
| VASP | r2scan+rvv10 | 600 | Sr2N4 | 15.012 | 141 | −79.20358 | −0.113 | 0.0501 |
| VASP | r2scan+rvv10 (spin) | 500 | Sr10As6 | 32.119 | 4 | −301.93783 |  | 0.1266 |
| VASP | r2scan+rvv10 (spin) | 600 | Sr10As6 | 31.361 | 6 | −301.99574 | 0.007 | 0.0018 |
| VASP | r2scan+rvv10 | 500 | Sr10As6 | 31.361 | 12 | −301.68498 |  | 0.1211 |
| VASP | r2scan+rvv10 (spin) | 500 | Sr10As6 | 31.361 | 12 | −302.00186 |  | 0.0075 |
| VASP | r2scan+rvv10 (spin) | 600 | Sr10As6 | 31.361 | 20 | −302.00825 | −0.037 | 0.0074 |

Further known sources of error: the electrons' incomplete convergence.
